# A molecule's splitting by DFT for F1-1: USb3Ir2

Its self-consistent runs, the preliminary ones and those for corrections included. Energies and band edges depend on the program, functional, cutoff and k-points. A gap that is reported also takes in k-points off these meshes. This build of our DFT code has its own zero of energy, so its totals and levels can't be compared with an earlier build's, and its gaps can differ too
| Program | Functional | Cutoff (eV) | Cell | Å³/atom | k-points | Energy (eV) | Band edges on its mesh (eV) | Pressure (GPa) | Largest force (eV/Å) |
| --- | --- | --- | --- | --- | --- | --- | --- | --- | --- |
| Our DFT code | r2scan (spin) | 500 | U4Ir8Sb12 | 21.881 | 13 | −194.15770 |  | 1.304 | 0.1525 |
| Our DFT code | r2scan (spin) | 500 | U4Ir8Sb12 | 22.162 | 42 | −194.19929 |  | −0.000 | 0.0004 |
| Our DFT code | r2scan (spin) | 500 | U4Ir8Sb12 | 22.162 | 82 | −194.19528 |  | −0.004 | 0.0068 |
| Our DFT code | r2scan (spin) | 500 | U4Sb12Ir8 | 67.739 | 10 | −182.59552 |  | −1.159 | 1.0241 |
| Our DFT code | r2scan (spin) | 500 | U4Sb12Ir8 | 67.739 | 10 | −182.81679 |  | −0.973 | 0.7479 |
| Our DFT code | r2scan (spin) | 500 | U4Sb12Ir8 | 67.739 | 10 | −183.09790 |  | −0.829 | 0.8269 |
| Our DFT code | r2scan | 500 | O1H2 | 650.000 | 1 | −40.10594 | −7.6163 −0.3877 | −0.000 | 0.0005 |
| Our DFT code | r2scan (spin) | 500 | U4Sb12Ir8O1H2 | 60.213 | 5 | −222.99967 |  | −0.552 | 3.4365 |
| Our DFT code | r2scan (spin) | 500 | U4Sb12Ir8 | 67.739 | 5 | −182.79099 |  | −0.971 | 0.8242 |
| Our DFT code | r2scan (spin) | 500 | U4Sb12Ir8O1H2 | 60.213 | 5 | −223.04965 |  | −0.575 | 3.3023 |
| Our DFT code | r2scan (spin) | 500 | U4Sb12Ir8O1H2 | 60.213 | 5 | −223.39314 |  | −0.403 | 3.3117 |
| Our DFT code | r2scan (spin) | 500 | U4Sb12Ir8 | 67.739 | 5 | −183.07457 | −3.8852 −3.8749 | −0.825 | 0.8229 |
| Our DFT code | r2scan (spin) | 500 | U4Sb12Ir8O1H2 | 60.213 | 5 | −223.31471 |  | −0.395 | 3.4182 |
| Our DFT code | r2scan (spin) | 500 | U4Sb12Ir8O1H2 | 60.213 | 5 | −222.91720 |  | −0.463 | 3.2914 |
| Our DFT code | r2scan (spin) | 500 | U4Sb12Ir8O1H2 | 60.213 | 5 | −222.99663 |  | −0.446 | 2.6834 |
| Our DFT code | r2scan (spin) | 500 | U4Sb12Ir8O1H2 | 60.213 | 5 | −223.78024 |  | −0.676 | 0.7890 |
| Our DFT code | r2scan (spin) | 500 | U4Sb12Ir8O1H2 | 60.213 | 5 | −223.84034 |  | −0.732 | 1.0271 |
| Our DFT code | r2scan (spin) | 500 | U4Sb12Ir8O1H2 | 60.213 | 5 | −223.85930 |  | −0.849 | 1.1464 |
| Our DFT code | r2scan (spin) | 500 | U4Sb12Ir8O1H2 | 60.213 | 5 | −223.86463 |  | −0.840 | 1.1363 |
| Our DFT code | r2scan (spin) | 500 | U4Sb12Ir8O1H2 | 60.213 | 5 | −223.86669 |  | −0.831 | 1.1381 |
| Our DFT code | r2scan (spin) | 500 | U4Sb12Ir8O1H2 | 60.213 | 5 | −223.86731 |  | −0.830 | 1.1430 |
| Our DFT code | r2scan (spin) | 500 | U4Sb12Ir8O1H2 | 60.213 | 5 | −223.86757 |  | −0.827 | 1.1479 |
| Our DFT code | r2scan (spin) | 500 | U4Sb12Ir8O1H2 | 60.213 | 5 | −223.92872 |  | −0.809 | 1.1872 |
| Our DFT code | r2scan (spin) | 500 | U4Sb12Ir8O1H2 | 60.213 | 5 | −223.43934 |  | −0.833 | 0.8112 |
| Our DFT code | r2scan (spin) | 500 | U4Sb12Ir8O1H2 | 60.213 | 5 | −223.48649 |  | −0.875 | 0.8077 |
| Our DFT code | r2scan (spin) | 500 | U4Sb12Ir8O1H2 | 60.213 | 5 | −223.50215 |  | −0.942 | 0.8013 |
| Our DFT code | r2scan (spin) | 500 | U4Sb12Ir8O1H2 | 60.213 | 5 | −223.50850 |  | −0.940 | 0.7941 |
| Our DFT code | r2scan (spin) | 500 | U4Sb12Ir8O1H2 | 60.213 | 5 | −223.51243 |  | −0.935 | 0.7841 |
| Our DFT code | r2scan (spin) | 500 | U4Sb12Ir8O1H2 | 60.213 | 5 | −223.52547 |  | −0.923 | 0.7630 |
| Our DFT code | r2scan (spin) | 500 | U4Sb12Ir8O1H2 | 60.213 | 5 | −223.51520 |  | −0.887 | 0.7941 |
| Our DFT code | r2scan (spin) | 500 | U4Sb12Ir8O1H2 | 60.213 | 5 | −223.53288 |  | −0.937 | 0.7780 |
| Our DFT code | r2scan (spin) | 500 | U4Sb12Ir8O1H2 | 60.213 | 5 | −223.53383 |  | −0.930 | 0.7679 |
| Our DFT code | r2scan (spin) | 500 | U4Sb12Ir8O1H2 | 60.213 | 5 | −223.53421 |  | −0.948 | 0.7644 |
| Our DFT code | r2scan (spin) | 500 | U4Sb12Ir8O1H2 | 60.213 | 5 | −223.53508 |  | −0.947 | 0.7665 |
| Our DFT code | r2scan (spin) | 500 | U4Sb12Ir8O1H2 | 60.213 | 5 | −223.61878 |  | −0.914 | 0.8922 |
| Our DFT code | r2scan (spin) | 500 | U4Sb12Ir8O1H2 | 60.213 | 5 | −223.73735 |  | −0.679 | 0.9700 |
| Our DFT code | r2scan (spin) | 500 | U4Sb12Ir8O1H2 | 60.213 | 5 | −223.77766 |  | −0.725 | 1.1005 |
| Our DFT code | r2scan (spin) | 500 | U4Sb12Ir8O1H2 | 60.213 | 5 | −223.78820 |  | −0.807 | 1.1967 |
| Our DFT code | r2scan (spin) | 500 | U4Sb12Ir8O1H2 | 60.213 | 5 | −223.79461 |  | −0.804 | 1.1921 |
| Our DFT code | r2scan (spin) | 500 | U4Sb12Ir8O1H2 | 60.213 | 5 | −223.79267 |  | −0.806 | 1.1694 |
| Our DFT code | r2scan (spin) | 500 | U4Sb12Ir8O1H2 | 60.213 | 5 | −223.80242 |  | −0.812 | 1.2480 |
| Our DFT code | r2scan (spin) | 500 | U4Sb12Ir8O1H2 | 60.213 | 5 | −223.80254 |  | −0.818 | 1.2277 |
| Our DFT code | r2scan (spin) | 500 | U4Sb12Ir8O1H2 | 60.213 | 5 | −223.80429 |  | −0.836 | 1.2503 |
| Our DFT code | r2scan (spin) | 500 | U4Sb12Ir8O1H2 | 60.213 | 5 | −223.80910 |  | −0.824 | 1.2667 |
| Our DFT code | r2scan (spin) | 500 | U4Sb12Ir8O1H2 | 60.213 | 5 | −223.81318 |  | −0.837 | 1.2747 |
| Our DFT code | r2scan (spin) | 500 | U4Sb12Ir8O1H2 | 60.213 | 5 | −223.81549 |  | −0.845 | 1.2769 |
| Our DFT code | r2scan (spin) | 500 | U4Sb12Ir8O1H2 | 60.213 | 5 | −223.81638 |  | −0.840 | 1.2757 |
| Our DFT code | r2scan (spin) | 500 | U4Sb12Ir8O1H2 | 60.213 | 5 | −223.81747 |  | −0.837 | 1.2729 |
| Our DFT code | r2scan (spin) | 500 | U4Sb12Ir8O1H2 | 60.213 | 5 | −223.90340 |  | −0.850 | 1.2901 |
| Our DFT code | r2scan (spin) | 500 | U4Sb12Ir8O1H2 | 60.213 | 5 | −223.41279 |  | −0.817 | 0.8187 |
| Our DFT code | r2scan (spin) | 500 | U4Sb12Ir8O1H2 | 60.213 | 5 | −223.46028 |  | −0.870 | 0.7910 |
| Our DFT code | r2scan (spin) | 500 | U4Sb12Ir8O1H2 | 60.213 | 5 | −223.46897 |  | −0.945 | 0.7993 |
| Our DFT code | r2scan (spin) | 500 | U4Sb12Ir8O1H2 | 60.213 | 5 | −223.47542 |  | −0.931 | 0.7516 |
| Our DFT code | r2scan (spin) | 500 | U4Sb12Ir8O1H2 | 60.213 | 5 | −223.47870 |  | −0.924 | 0.7518 |
| Our DFT code | r2scan (spin) | 500 | U4Sb12Ir8O1H2 | 60.213 | 5 | −223.48342 |  | −0.923 | 0.7575 |
| Our DFT code | r2scan (spin) | 500 | U4Sb12Ir8O1H2 | 60.213 | 5 | −223.48592 |  | −0.923 | 0.7628 |
| Our DFT code | r2scan (spin) | 500 | U4Sb12Ir8O1H2 | 60.213 | 5 | −223.48785 |  | −0.924 | 0.7670 |
| Our DFT code | r2scan (spin) | 500 | U4Sb12Ir8O1H2 | 60.213 | 5 | −223.57692 |  | −0.918 | 0.9343 |
| Our DFT code | r2scan (spin) | 500 | U4Sb12Ir8O1H2 | 60.213 | 5 | −223.20592 | −3.5004 −3.4999 | −0.842 | 0.8253 |
| Our DFT code | r2scan (spin) | 500 | U4Sb12Ir8O1H2 | 60.213 | 5 | −223.23948 |  | −0.838 | 0.8255 |
| Our DFT code | r2scan (spin) | 500 | U4Sb12Ir8O1H2 | 60.213 | 5 | −223.29404 |  | −0.845 | 0.8256 |
| Our DFT code | r2scan (spin) | 500 | U4Sb12Ir8O1H2 | 60.213 | 5 | −223.37747 |  | −0.853 | 0.8253 |
| Our DFT code | r2scan (spin) | 500 | U4Sb12Ir8O1H2 | 60.213 | 5 | −223.50994 |  | −0.864 | 0.8238 |
| Our DFT code | r2scan (spin) | 500 | U4Sb12Ir8O1H2 | 60.213 | 5 | −223.66224 |  | −0.866 | 0.8204 |
| Our DFT code | r2scan (spin) | 500 | U4Sb12Ir8O1H2 | 60.213 | 5 | −223.82461 |  | −0.852 | 0.8132 |
| Our DFT code | r2scan (spin) | 500 | U4Sb12Ir8O1H2 | 60.213 | 5 | −223.92501 |  | −0.756 | 0.8341 |
| Our DFT code | r2scan (spin) | 500 | U4Sb12Ir8O1H2 | 60.213 | 5 | −223.75814 |  | −0.644 | 2.0425 |
| Our DFT code | r2scan (spin) | 500 | U4Sb12Ir8O1H2 | 60.213 | 5 | −223.58350 |  | −0.528 | 2.8606 |
| Our DFT code | r2scan (spin) | 500 | U4Sb12Ir8O1H2 | 60.213 | 5 | −223.55308 |  | −0.489 | 3.1613 |
| Our DFT code | r2scan (spin) | 500 | U4Sb12Ir8O1H2 | 60.213 | 5 | −223.58090 |  | −0.488 | 3.1048 |
| Our DFT code | r2scan (spin) | 500 | U4Sb12Ir8O1H2 | 60.213 | 5 | −223.56744 |  | −0.457 | 3.3530 |
| Our DFT code | r2scan (spin) | 500 | U4Sb12Ir8O1H2 | 60.213 | 5 | −223.60797 |  | −0.448 | 3.1883 |
| Our DFT code | r2scan (spin) | 500 | U4Sb12Ir8O1H2 | 60.213 | 5 | −223.62254 |  | −0.452 | 3.2432 |
| Our DFT code | r2scan (spin) | 500 | U4Sb12Ir8O1H2 | 60.213 | 5 | −223.47629 | −3.6593 −3.6457 | −0.549 | 2.9738 |
| Our DFT code | r2scan (spin) | 500 | U4Sb12Ir8O1H2 | 60.213 | 5 | −223.41465 | −3.5512 −3.5465 | −0.540 | 3.1099 |
| Our DFT code | r2scan (spin) | 500 | U4Sb12Ir8O1H2 | 60.213 | 5 | −224.16713 |  | −0.804 | 0.9395 |
| Our DFT code | r2scan (spin) | 500 | U4Sb12Ir8O1H2 | 60.213 | 5 | −224.89302 |  | −0.717 | 1.3464 |
| Our DFT code | r2scan (spin) | 500 | U4Sb12Ir8O1H2 | 60.213 | 13 | −223.88190 |  | −0.827 | 1.1576 |
| Our DFT code | r2scan (spin) | 500 | U4Sb12Ir8 | 67.739 | 13 | −183.09443 |  | −0.827 | 0.8283 |
| Our DFT code | r2scan (spin) | 500 | U4Sb12Ir8O1H2 | 60.213 | 13 | −224.18534 |  | −0.806 | 0.9456 |
| Our DFT code | r2scan (spin) | 500 | U4Sb12Ir8O1H2 | 60.213 | 13 | −224.90530 |  | −0.716 | 1.3535 |
